# A search under pressure: Si3Sn2Se9O

DFT here is VASP in r²SCAN+rVV10.

P1 at 5 GPa, as DFT relaxed it:
P1; a 3.637, b 6.157, c 28.943, α 87.0, β 86.4, γ 72.8
Si 0.363 0.114 0.537
Si 0.969 0.329 0.743
Si 0.787 0.496 0.942
Si 0.380 0.409 0.843
Si 0.195 0.581 0.041
Si 0.983 0.940 0.472
Sn 0.566 0.254 0.637
Sn 0.600 0.665 0.147
Sn 0.006 0.740 0.259
Sn 0.420 0.805 0.371
Se 0.145 0.758 0.965
Se 0.440 0.446 0.555
Se 0.906 0.536 0.669
Se 0.327 0.589 0.768
Se 0.737 0.673 0.866
Se 0.431 0.231 0.919
Se 0.227 0.947 0.607
Se 0.619 0.060 0.721
Se 0.024 0.147 0.819
Se 0.259 0.378 0.116
Se 0.550 0.850 0.062
Se 0.348 0.031 0.290
Se 0.746 0.110 0.403
Se 0.411 0.611 0.454
Se 0.838 0.319 0.018
Se 0.940 0.959 0.176
Se 0.666 0.448 0.230
Se 0.075 0.520 0.341
O 0.735 0.903 0.520
O 0.126 0.151 0.490
Si has 4 or 6 Se/O at 1.64–2.53 Å; Sn has 6 Se at 2.60–2.75 Å.

VASP's OSZICAR for P1 at 5 GPa, and the stress from its OUTCAR, to which the script adds a correction for the finite basis (the Pulay stress):
       N       E                     dE             d eps       ncg     rms          rms(c)
DAV:   1    -0.436590055162E+03   -0.43659E+03   -0.18162E+01 32528   0.548E+01    0.575E+00
DAV:   2    -0.501832236918E+03   -0.65242E+02   -0.18918E+02 32808   0.873E+01    0.252E+01
DAV:   3    -0.430671826071E+03    0.71160E+02   -0.22531E+02 30392   0.660E+01    0.342E+00
DAV:   4    -0.433211888349E+03   -0.25401E+01   -0.95156E+00 30520   0.144E+01    0.370E+00
DAV:   5    -0.433290514337E+03   -0.78626E-01   -0.82868E-01 34232   0.630E+00    0.395E+00
DAV:   6    -0.433293366751E+03   -0.28524E-02   -0.63665E-02 34360   0.159E+00    0.425E+00
DAV:   7    -0.433284865769E+03    0.85010E-02   -0.89188E-02 33496   0.242E+00    0.342E+00
DAV:   8    -0.433556406880E+03   -0.27154E+00   -0.12350E+00 30768   0.931E+00    0.614E+00
DAV:   9    -0.433644824622E+03   -0.88418E-01   -0.44701E-01 33808   0.843E+00    0.873E+00
DAV:  10    -0.433369626528E+03    0.27520E+00   -0.21727E-01 31528   0.346E+00    0.674E+00
DAV:  11    -0.433392187803E+03   -0.22561E-01   -0.31143E-02 33512   0.977E-01    0.683E+00
DAV:  12    -0.433446488600E+03   -0.54301E-01   -0.64352E-03 33744   0.586E-01    0.720E+00
DAV:  13    -0.433125277042E+03    0.32121E+00   -0.30443E-01 33104   0.406E+00    0.437E+00
DAV:  14    -0.433036423893E+03    0.88853E-01   -0.45413E-01 33208   0.487E+00    0.152E+00
DAV:  15    -0.433043236024E+03   -0.68121E-02   -0.73882E-02 34144   0.140E+00    0.154E+00
DAV:  16    -0.433040924429E+03    0.23116E-02   -0.12479E-02 34128   0.890E-01    0.125E+00
DAV:  17    -0.433040472591E+03    0.45184E-03   -0.21722E-03 34624   0.390E-01    0.133E+00
DAV:  18    -0.433039196545E+03    0.12760E-02   -0.45021E-03 32376   0.498E-01    0.145E+00
DAV:  19    -0.433022363623E+03    0.16833E-01   -0.28813E-02 33632   0.370E+00    0.558E-01
DAV:  20    -0.433024785915E+03   -0.24223E-02   -0.33273E-02 30344   0.896E-01    0.275E-01
DAV:  21    -0.433025500392E+03   -0.71448E-03   -0.37406E-03 34584   0.485E-01    0.327E-01
DAV:  22    -0.433025906662E+03   -0.40627E-03   -0.94691E-04 34152   0.354E-01    0.360E-01
DAV:  23    -0.433024855177E+03    0.10515E-02   -0.11128E-03 32576   0.507E-01    0.320E-01
DAV:  24    -0.433024094224E+03    0.76095E-03   -0.74881E-04 31560   0.425E-01    0.224E-01
DAV:  25    -0.433024088947E+03    0.52768E-05   -0.51352E-04 29008   0.819E-02    0.218E-01
DAV:  26    -0.433023881852E+03    0.20710E-03   -0.78747E-05 24056   0.905E-02    0.189E-01
DAV:  27    -0.433023621950E+03    0.25990E-03   -0.67803E-04 32704   0.201E-01    0.149E-01
DAV:  28    -0.433023651705E+03   -0.29755E-04   -0.27923E-04 31480   0.105E-01    0.153E-01
DAV:  29    -0.433023629337E+03    0.22368E-04   -0.23386E-05 17696   0.130E-01    0.138E-01
DAV:  30    -0.433023723786E+03   -0.94449E-04   -0.31228E-04 32368   0.169E-01    0.160E-01
DAV:  31    -0.433023720795E+03    0.29910E-05   -0.47342E-05 19224   0.435E-02
   1 F= -.43302372E+03 E0= -.43301787E+03  d E =-.117102E-01
  in kB      49.55611    49.89186    49.86102     0.06877     0.03250     0.02954
  external pressure =       49.77 kB  Pullay stress =        0.00 kB

P2 at 5 GPa, as DFT relaxed it:
C2; a 11.767, b 3.636, c 29.256, α 90.0, β 99.5, γ 90.0
Si 4c 0.797 0.971 0.549
Si 4c 0.888 0.471 0.649
Si 4c 0.190 0.156 0.967
Sn 4c 0.982 0.971 0.755
Sn 4c 0.073 0.475 0.867
Se 4c 0.939 0.471 0.573
Se 4c 0.034 0.972 0.670
Se 4c 0.144 0.475 0.785
Se 4c 0.240 0.969 0.898
Se 4c 0.016 0.410 0.949
Se 4c 0.153 0.971 0.527
Se 4c 0.246 0.471 0.625
Se 4c 0.323 0.971 0.724
Se 4c 0.414 0.471 0.837
O 4c 0.305 0.413 0.985
Si has 4 or 6 Se/O at 1.64–2.51 Å; Sn has 6 Se at 2.61–2.74 Å.

VASP's OSZICAR for P2 at 5 GPa, and the stress from its OUTCAR, to which the script adds a correction for the finite basis (the Pulay stress):
       N       E                     dE             d eps       ncg     rms          rms(c)
DAV:   1    -0.433448079179E+03   -0.43345E+03   -0.62561E+00 29144   0.304E+01    0.314E+00
DAV:   2    -0.434063604432E+03   -0.61553E+00   -0.68978E+00 29552   0.246E+01    0.360E+00
DAV:   3    -0.432969567176E+03    0.10940E+01   -0.87380E+00 30552   0.135E+01    0.250E+00
DAV:   4    -0.433016350323E+03   -0.46783E-01   -0.70324E-01 30320   0.395E+00    0.260E+00
DAV:   5    -0.433023771899E+03   -0.74216E-02   -0.86152E-02 32536   0.183E+00    0.267E+00
DAV:   6    -0.433027162801E+03   -0.33909E-02   -0.81847E-03 31568   0.659E-01    0.310E+00
DAV:   7    -0.433032608535E+03   -0.54457E-02   -0.16282E-01 27088   0.289E+00    0.170E+00
DAV:   8    -0.433027094278E+03    0.55143E-02   -0.54425E-02 30416   0.125E+00    0.163E+00
DAV:   9    -0.433023932315E+03    0.31620E-02   -0.42505E-03 32392   0.437E-01    0.151E+00
DAV:  10    -0.433021150111E+03    0.27822E-02   -0.91379E-04 30184   0.164E-01    0.137E+00
DAV:  11    -0.433011819599E+03    0.93305E-02   -0.11047E-02 30200   0.569E-01    0.709E-01
DAV:  12    -0.433010688084E+03    0.11315E-02   -0.82545E-03 32048   0.376E-01    0.484E-01
DAV:  13    -0.433010805010E+03   -0.11693E-03   -0.44795E-04 30560   0.111E-01    0.482E-01
DAV:  14    -0.433010545737E+03    0.25927E-03   -0.15678E-04 28552   0.749E-02    0.423E-01
DAV:  15    -0.433010572368E+03   -0.26631E-04   -0.20147E-05 16360   0.389E-02    0.413E-01
DAV:  16    -0.433010191896E+03    0.38047E-03   -0.10245E-03 27624   0.167E-01    0.277E-01
DAV:  17    -0.433010230452E+03   -0.38556E-04   -0.35594E-04 29688   0.107E-01    0.256E-01
DAV:  18    -0.433010238515E+03   -0.80639E-05   -0.22637E-05 15064   0.414E-02
   1 F= -.43301024E+03 E0= -.43300479E+03  d E =-.108910E-01
  in kB      50.53402    49.94850    50.05137    -0.00000    -0.00000    -0.31463
  external pressure =       50.18 kB  Pullay stress =        0.00 kB

P3 at 5 GPa, as DFT relaxed it:
P1; a 3.636, b 6.158, c 28.940, α 87.0, β 86.5, γ 72.9
Si 0.360 0.122 0.539
Si 0.556 0.261 0.633
Si 0.965 0.331 0.733
Si 0.780 0.501 0.944
Si 0.189 0.583 0.044
Si 0.981 0.944 0.474
Sn 0.376 0.413 0.839
Sn 0.596 0.666 0.149
Sn 0.003 0.741 0.261
Sn 0.418 0.806 0.374
Se 0.138 0.760 0.968
Se 0.462 0.444 0.559
Se 0.918 0.512 0.658
Se 0.323 0.599 0.754
Se 0.716 0.702 0.869
Se 0.426 0.229 0.923
Se 0.202 0.980 0.609
Se 0.616 0.070 0.707
Se 0.037 0.124 0.808
Se 0.254 0.379 0.119
Se 0.544 0.853 0.065
Se 0.346 0.032 0.292
Se 0.744 0.111 0.405
Se 0.407 0.614 0.457
Se 0.831 0.323 0.020
Se 0.936 0.960 0.178
Se 0.663 0.449 0.233
Se 0.072 0.521 0.344
O 0.733 0.910 0.522
O 0.125 0.157 0.491
Si has 4 or 6 Se/O at 1.64–2.58 Å; Sn has 6 Se at 2.61–2.75 Å.

VASP's OSZICAR for P3 at 5 GPa, and the stress from its OUTCAR, to which the script adds a correction for the finite basis (the Pulay stress):
       N       E                     dE             d eps       ncg     rms          rms(c)
DAV:   1    -0.435388008682E+03   -0.43539E+03   -0.12680E+01 31856   0.533E+01    0.468E+00
DAV:   2    -0.463898152623E+03   -0.28510E+02   -0.11303E+02 31464   0.567E+01    0.156E+01
DAV:   3    -0.432131372122E+03    0.31767E+02   -0.13109E+02 29936   0.449E+01    0.303E+00
DAV:   4    -0.433192920474E+03   -0.10615E+01   -0.46410E+00 30680   0.109E+01    0.336E+00
DAV:   5    -0.433288889293E+03   -0.95969E-01   -0.51664E-01 34216   0.432E+00    0.397E+00
DAV:   6    -0.433159869926E+03    0.12902E+00   -0.60381E-02 33384   0.286E+00    0.355E+00
DAV:   7    -0.433011873749E+03    0.14800E+00   -0.45842E-01 34704   0.782E+00    0.252E+00
DAV:   8    -0.433007920649E+03    0.39531E-02   -0.32621E-01 31504   0.276E+00    0.220E+00
DAV:   9    -0.432997346145E+03    0.10575E-01   -0.43608E-02 34448   0.130E+00    0.202E+00
DAV:  10    -0.432988736615E+03    0.86095E-02   -0.59861E-03 33632   0.667E-01    0.172E+00
DAV:  11    -0.432971807936E+03    0.16929E-01   -0.24960E-02 31552   0.173E+00    0.673E-01
DAV:  12    -0.432973100725E+03   -0.12928E-02   -0.12182E-02 33288   0.764E-01    0.697E-01
DAV:  13    -0.432972994368E+03    0.10636E-03   -0.22763E-03 34272   0.258E-01    0.610E-01
DAV:  14    -0.432972982563E+03    0.11805E-04   -0.23303E-04 31824   0.109E-01    0.555E-01
DAV:  15    -0.432972151169E+03    0.83139E-03   -0.84810E-04 29496   0.265E-01    0.243E-01
DAV:  16    -0.432972106499E+03    0.44669E-04   -0.38950E-04 31080   0.154E-01    0.172E-01
DAV:  17    -0.432972114701E+03   -0.82020E-05   -0.45079E-05 20568   0.455E-02
   1 F= -.43297211E+03 E0= -.43296775E+03  d E =-.872741E-02
  in kB      49.48762    49.74286    50.09255     0.04313     0.13490     0.06619
  external pressure =       49.77 kB  Pullay stress =        0.00 kB

SnSe2 at 5 GPa, as DFT relaxed it:
P-3m1; a 3.769, b 3.769, c 5.774, α 90.0, β 90.0, γ 120.0
Sn 1a 0.000 0.000 0.000
Se 2d 0.333 0.667 0.729
Sn has 6 Se at 2.68 Å.

VASP's OSZICAR for SnSe2 at 5 GPa, and the stress from its OUTCAR, to which the script adds a correction for the finite basis (the Pulay stress):
       N       E                     dE             d eps       ncg     rms          rms(c)
DAV:   1    -0.538726370767E+02   -0.53873E+02   -0.86474E-01  2272   0.845E+00    0.112E+00
DAV:   2    -0.538531768594E+02    0.19460E-01   -0.85331E-02  2368   0.498E+00    0.761E-01
DAV:   3    -0.538555657454E+02   -0.23889E-02   -0.12617E-02  2672   0.955E-01    0.546E-01
DAV:   4    -0.538558735399E+02   -0.30779E-03   -0.23751E-03  2224   0.966E-01    0.190E-01
DAV:   5    -0.538560565957E+02   -0.18306E-03   -0.32244E-04  2208   0.543E-01    0.433E-02
DAV:   6    -0.538560313594E+02    0.25236E-04   -0.93329E-06  2608   0.533E-02    0.118E-02
DAV:   7    -0.538560250576E+02    0.63018E-05   -0.12082E-06  2304   0.788E-03    0.309E-03
DAV:   8    -0.538560234369E+02    0.16207E-05   -0.18327E-07  1776   0.614E-03    0.509E-04
DAV:   9    -0.538560241255E+02   -0.68854E-06   -0.35354E-08  1744   0.147E-03
   1 F= -.53856024E+02 E0= -.53856024E+02  d E =-.997249E-17
  in kB      46.90998    46.90998    49.58401     0.00000     0.00000    -0.00000
  external pressure =       47.80 kB  Pullay stress =        0.00 kB

SiSe2 at 5 GPa, as DFT relaxed it:
P-3m1; a 3.435, b 3.435, c 5.742, α 90.0, β 90.0, γ 120.0
Si 1a 0.000 0.000 0.000
Se 2d 0.333 0.667 0.246
Si has 6 Se at 2.44 Å.

VASP's OSZICAR for SiSe2 at 5 GPa, and the stress from its OUTCAR, to which the script adds a correction for the finite basis (the Pulay stress):
       N       E                     dE             d eps       ncg     rms          rms(c)
DAV:   1    -0.381492693069E+02   -0.38149E+02   -0.87785E-01  2864   0.273E+00    0.123E+00
DAV:   2    -0.381142699592E+02    0.34999E-01   -0.16312E-01  2656   0.103E+00    0.849E-01
DAV:   3    -0.381148891831E+02   -0.61922E-03   -0.11518E-02  2928   0.357E-01    0.434E-01
DAV:   4    -0.381151990954E+02   -0.30991E-03   -0.13061E-03  2928   0.136E-01    0.319E-02
DAV:   5    -0.381152023564E+02   -0.32610E-05   -0.47293E-05  2800   0.251E-02    0.869E-03
DAV:   6    -0.381152043839E+02   -0.20275E-05   -0.55242E-06  3024   0.801E-03    0.361E-03
DAV:   7    -0.381152049176E+02   -0.53365E-06   -0.47213E-07  2080   0.249E-03
   1 F= -.38115205E+02 E0= -.38115205E+02  d E =-.271610E-26
  in kB      48.33679    48.33679    50.35886     0.00000     0.00000     0.00000
  external pressure =       49.01 kB  Pullay stress =        0.00 kB

SiO2 at 5 GPa, as DFT relaxed it:
P42/mnm; a 4.151, b 4.151, c 2.661, α 90.0, β 90.0, γ 90.0
Si 2a 0.000 0.000 0.000
O 4g 0.195 0.195 0.500
Si has 6 O at 1.75–1.79 Å.

VASP's OSZICAR for SiO2 at 5 GPa, and the stress from its OUTCAR, to which the script adds a correction for the finite basis (the Pulay stress):
       N       E                     dE             d eps       ncg     rms          rms(c)
DAV:   1    -0.581601077120E+02   -0.58160E+02   -0.76513E-01  3752   0.924E+00    0.197E+00
DAV:   2    -0.581396992807E+02    0.20408E-01   -0.60612E-02  5176   0.291E+00    0.190E+00
DAV:   3    -0.581382555790E+02    0.14437E-02   -0.97951E-03  5072   0.746E-01    0.909E-01
DAV:   4    -0.581382952060E+02   -0.39627E-04   -0.90237E-04  5160   0.431E-01    0.212E-01
DAV:   5    -0.581382726440E+02    0.22562E-04   -0.21979E-04  5152   0.114E-01    0.706E-02
DAV:   6    -0.581382799648E+02   -0.73208E-05   -0.14049E-05  4200   0.286E-02    0.102E-02
DAV:   7    -0.581382790898E+02    0.87499E-06   -0.13355E-06  2696   0.205E-02
   1 F= -.58138279E+02 E0= -.58138279E+02  d E =-.121191E-21
  in kB      47.32224    47.32224    47.23602     0.00000     0.00000     0.00000
  external pressure =       47.29 kB  Pullay stress =        0.00 kB
